# Optical properties: BeXe5Cl12, polymorph S17

The nominal charges in BeXe5Cl12 are Be +2, Xe +2 and Cl -1.

Optical properties of BeXe5Cl12 in polymorph S17
Structure: S17 (P1), 36 atoms
Method: independent electrons in r²SCAN+rVV10, shifted by 1.32 eV to HSE06's gap
Left out: excitons, local fields (not in the ±; a field response has them), transitions that need a phonon, spin–orbit coupling in the spectrum, bands over 24 eV up


VASP, static dielectric tensor before the shift
     E(ev)        X           Y           Z          XY          YZ          ZX
    0.000000    3.173319    2.895636    2.856129   -0.204222   -0.128340    0.168523

VASP, HSE06's levels at the band edges (eV)
 k-point     5 :       0.4000    0.5000    0.0000
  band No.  band energies     occupation
    125      -2.2747      2.00000
    126      -2.2162      2.00000
    127       1.9760      0.00000
    128       1.9959      0.00000
 k-point     1 :       0.0000    0.0000    0.0000
  band No.  band energies     occupation
    125      -2.3474      2.00000
    126      -2.3038      2.00000
    127       1.9565      0.00000
    128       2.0450      0.00000

Direct transitions in r²SCAN+rVV10, with oscillator strengths f along x, y, z
lowest: 2.855 eV at (0.5, 0.5, 0.5), (Cl p 85% and Xe p 15%) → (Cl p 86% and Cl s 10%), f = 0.0009, 0.0001, 0.0003
no single one among the 20 lowest at each point (from at most the 11 highest filled bands to at most the 7 lowest empty ones) has f ≥ 0.05

First and highest prominent peaks of the mean ε₂ below 14 eV
4.94 eV: 1.00, Cl p → Cl p 76% and Xe p → Cl p 12%
9.78 eV: 6.72, Cl p → Cl p 62%
12.18 eV: 4.30, Xe p → Xe d 24% and Cl p → Xe d 17%

Highest prominent peak of the loss function below 25 eV
23.4 eV: 2.83
the last 2 eV aren't reliable (no local fields, and the bands are running out)

Colour of daylight after 10 µm (CIELAB)
after the shift: L* 100, a* 0, b* 0
with no shift: L* 100, a* -3, b* 5

Values (± is the change between k-meshes, and at least the last digit; the spectrum's two meshes share their count along a₂ and a₃)
Gap in r²SCAN+rVV10 (eV): 2.85
Gap in HSE06 (eV): 4.17 ± 0.03
Least direct gap after the shift (eV): 4.18 ± 0.03
Gap in HSE06 with r²SCAN's spin–orbit change (eV): 4.13 ± 0.03
Mean electronic permittivity after the shift: 2.72 ± 0.06
Most that the missing bands could add to it, by the sum rule: 0.04
Mean permittivity with no shift: 2.97
Mean index at 589 nm: 1.674 ± 0.020
Birefringence at 589 nm without local fields: 0.163 ± 0.036
Abbe number: 33 ± 1
Energy at which absorption first reaches 1 per µm (eV): 4.43 ± 0.03
Absorption 0.5 eV above the least direct gap (1/µm): 7.3 ± 1.3



Wall time and hardware
Rough PBE steps, only to start the orbitals (for the spectrum), in VASP at 600 eV, 36 atoms of S17 (P1), 6 k-points, 160 bands: 194 s on 16 CPU cores (Intel(R) Xeon(R) Processor)
r²SCAN+rVV10, self-consistent (for the spectrum), in VASP at 600 eV, 36 atoms of S17 (P1), 6 k-points, 160 bands: 353 s on 16 CPU cores (Intel(R) Xeon(R) Processor)
r²SCAN+rVV10, dielectric function at the held density (for the spectrum), in VASP at 600 eV, 36 atoms of S17 (P1), 8 k-points, 480 bands: 597 s on 16 CPU cores (Intel(R) Xeon(R) Processor)
r²SCAN+rVV10, dielectric function at the held density (for the spectrum), in VASP at 600 eV, 36 atoms of S17 (P1), 16 k-points, 480 bands: 1002 s on 16 CPU cores (Intel(R) Xeon(R) Processor)
r²SCAN+rVV10, dipoles at single k-points at the held density (for the spectrum), in VASP at 600 eV, 36 atoms of S17 (P1), 3 k-points, 176 bands: 225 s on 16 CPU cores (Intel(R) Xeon(R) Processor)
Rough PBE steps, only to start the orbitals (for HSE06's gap), in VASP at 500 eV, 36 atoms of S17 (P1), 4 k-points, 160 bands: 111 s on 16 CPU cores (Intel(R) Xeon(R) Processor)
r²SCAN, self-consistent (for HSE06's gap), in VASP at 500 eV, 36 atoms of S17 (P1), 4 k-points, 160 bands: 153 s on 16 CPU cores (Intel(R) Xeon(R) Processor)
r²SCAN, continued with the band edges' points (for HSE06's gap), in VASP at 500 eV, 36 atoms of S17 (P1), 5 k-points, 160 bands: 266 s on 16 CPU cores (Intel(R) Xeon(R) Processor)
HSE06, self-consistent from converged r²SCAN orbitals (for HSE06's gap), in VASP at 500 eV, 36 atoms of S17 (P1), 5 k-points, 144 bands: 1236 s on 16 CPU cores (Intel(R) Xeon(R) Processor)
Rough PBE steps, only to start the orbitals (for the error bar of HSE06's gap), in VASP at 500 eV, 36 atoms of S17 (P1), 2 k-points, 160 bands: 42 s on 16 CPU cores (Intel(R) Xeon(R) Processor)
r²SCAN, self-consistent (for the error bar of HSE06's gap), in VASP at 500 eV, 36 atoms of S17 (P1), 2 k-points, 160 bands: 66 s on 16 CPU cores (Intel(R) Xeon(R) Processor)
r²SCAN, continued with the band edges' points (for the error bar of HSE06's gap), in VASP at 500 eV, 36 atoms of S17 (P1), 3 k-points, 160 bands: 133 s on 16 CPU cores (Intel(R) Xeon(R) Processor)
HSE06, self-consistent from converged r²SCAN orbitals (for the error bar of HSE06's gap), in VASP at 500 eV, 36 atoms of S17 (P1), 3 k-points, 144 bands: 292 s on 16 CPU cores (Intel(R) Xeon(R) Processor)
Rough PBE steps, only to start the orbitals (for the spin–orbit change), in VASP at 500 eV, 36 atoms of S17 (P1), 2 k-points, 160 bands: 43 s on 16 CPU cores (AMD EPYC)
r²SCAN, self-consistent (for the spin–orbit change), in VASP at 500 eV, 36 atoms of S17 (P1), 2 k-points, 160 bands: 61 s on 16 CPU cores (AMD EPYC)
r²SCAN, continued with the band edges' points (for the spin–orbit change), in VASP at 500 eV, 36 atoms of S17 (P1), 3 k-points, 160 bands: 109 s on 16 CPU cores (AMD EPYC)
Rough PBE steps, only to start the orbitals of spinors (for the spin–orbit change), in VASP at 500 eV, 36 atoms of S17 (P1), 3 k-points, 320 bands: 243 s on 16 CPU cores (AMD EPYC)
r²SCAN with spin–orbit coupling, self-consistent (for the spin–orbit change), in VASP at 500 eV, 36 atoms of S17 (P1), 3 k-points, 320 bands: 628 s on 16 CPU cores (AMD EPYC)
r²SCAN with spin–orbit coupling, continued with the band edges' points (for the spin–orbit change), in VASP at 500 eV, 36 atoms of S17 (P1), 4 k-points, 320 bands: 730 s on 16 CPU cores (AMD EPYC)

Further known sources of error: the limited number of empty bands.
